# Local structure and the atoms' vibrations: Cr2SnCl10, polymorph S3

The nominal charges in Cr2SnCl10 are Cr +3, Sn +4 and Cl -1.

Local structure and the atoms' vibrations of polymorph S3: near contacts, from the learned potential's harmonic phonons
| Pair | Contacts in the primitive cell | Mean length (Å) | Static variance (Å²) | Thermal σ² at 20 K (Å²) | At 300 K | Range of lengths (Å) | Range of σ² at 300 K |
| --- | --- | --- | --- | --- | --- | --- | --- |
| Cr–Cl | 48 | 2.336 | 0.0000 | 0.0025 | 0.0041 | 2.332 to 2.342 | 0.0040 to 0.0042 |
| Sn–Cl | 16 | 2.280 | 0.0000 | 0.0015 | 0.0021 | 2.274 to 2.287 | 0.0021 to 0.0022 |

The atoms' vibrations in S3, where β is the reduced partition function ratio for a nominal isotope one unit heavier than the element's mean mass
| Element | Kinetic energy at 300 K (meV) | Mean force constant (N/m) | 1000 ln β per mass unit at 300 K | At 600 K |
| --- | --- | --- | --- | --- |
| Cl | 42.39 | 106 | 3.84 | 0.99 |
| Cr | 44.49 | 246 | 4.17 | 1.08 |
| Sn | 42.25 | 346 | 1.12 | 0.29 |

Limits and warnings
The motion is harmonic, so the peaks are symmetric. These values have no error bar of their own.
The potential has no spins, so magnetic order, its heat capacity and its coupling to the lattice are left out.
In S3 49% of the rms force at 300 K isn't harmonic, so its values at that temperature and above are rough.
No separate long-range electric term is added to the phonons, so the splitting of longitudinal from transverse optical modes is missing at Γ and rough near it.

Wall time and hardware
The phonons, the pair distributions and the neutron spectra together, in the learned potential, for S3 (52 atoms in the cell): 52 s on one H100 and 20 CPU cores, both shared with up to five other calculations.
